# Phonons of S2 in DFT: GdMnSbO5

Calculated with VASP (r²SCAN+rVV10) and phonopy.

## The displacements

| Run | Atom | Displacement (Å) | Energy above the undisplaced cell (meV) | Restoring force over displacement (eV/Å²) | Electronic steps |
| --- | --- | --- | --- | --- | --- |
| 1 | O 1 | 0.0162 0.0118 0.0000 | 3.37 | 16.847 | 71 |
| 2 | O 1 | −0.0162 0.0118 0.0000 | 1.86 | 7.652 | 78 |
| 3 | O 1 | 0.0000 0.0000 0.0200 | 2.66 | 11.424 | 57 |
| 4 | O 9 | 0.0162 0.0118 0.0000 | 4.32 | 17.778 | 70 |
| 5 | O 9 | −0.0162 0.0118 0.0000 | 5.02 | 20.354 | 71 |
| 6 | O 9 | 0.0000 0.0000 0.0200 | 1.92 | 6.829 | 71 |
| 7 | O 17 | 0.0162 0.0118 0.0000 | 2.46 | 10.292 | 73 |
| 8 | O 17 | −0.0162 0.0118 0.0000 | 1.34 | 4.090 | 71 |
| 9 | O 17 | 0.0000 0.0000 0.0200 | 3.04 | 16.968 | 70 |
| 10 | O 25 | 0.0162 0.0118 0.0000 | 1.68 | 5.712 | 85 |
| 11 | O 25 | −0.0162 0.0118 0.0000 | 3.24 | 15.227 | 70 |
| 12 | O 25 | 0.0000 0.0000 0.0200 | 5.23 | 20.241 | 71 |
| 13 | O 33 | 0.0162 0.0118 0.0000 | 4.43 | 16.028 | 70 |
| 14 | O 33 | −0.0162 0.0118 0.0000 | 2.90 | 10.055 | 71 |
| 15 | O 33 | 0.0000 0.0000 0.0200 | 2.79 | 8.136 | 71 |
| 16 | Mn 41 | 0.0162 0.0118 0.0000 | 2.88 | 10.543 | 71 |
| 17 | Mn 41 | −0.0162 0.0118 0.0000 | 2.21 | 7.872 | 71 |
| 18 | Mn 41 | 0.0000 0.0000 0.0200 | 2.13 | 7.193 | 72 |
| 19 | Sb 49 | 0.0162 0.0118 0.0000 | 7.01 | 31.413 | 71 |
| 20 | Sb 49 | −0.0162 0.0118 0.0000 | 7.47 | 33.197 | 73 |
| 21 | Sb 49 | 0.0000 0.0000 0.0200 | 8.28 | 38.824 | 75 |
| 22 | Gd 57 | 0.0162 0.0118 0.0000 | 2.82 | 11.040 | 74 |
| 23 | Gd 57 | −0.0162 0.0118 0.0000 | 3.18 | 13.923 | 70 |
| 24 | Gd 57 | 0.0000 0.0000 0.0200 | 3.26 | 12.780 | 71 |
| 25 | O 1 | −0.0162 −0.0118 0.0000 | 4.57 | 17.388 | 71 |
| 26 | O 1 | 0.0162 −0.0118 0.0000 | 2.44 | 7.437 | 60 |
| 27 | O 1 | 0.0000 0.0000 −0.0200 | 3.19 | 11.436 | 71 |
| 28 | O 9 | −0.0162 −0.0118 0.0000 | 3.80 | 16.760 | 71 |
| 29 | O 9 | 0.0162 −0.0118 0.0000 | 4.07 | 19.170 | 71 |
| 30 | O 9 | 0.0000 0.0000 −0.0200 | 2.04 | 6.661 | 73 |
| 31 | O 17 | −0.0162 −0.0118 0.0000 | 2.85 | 9.900 | 71 |
| 32 | O 17 | 0.0162 −0.0118 0.0000 | 1.53 | 3.965 | 74 |
| 33 | O 17 | 0.0000 0.0000 −0.0200 | 5.26 | 17.996 | 73 |
| 34 | O 25 | −0.0162 −0.0118 0.0000 | 1.87 | 5.827 | 71 |
| 35 | O 25 | 0.0162 −0.0118 0.0000 | 3.99 | 15.314 | 73 |
| 36 | O 25 | 0.0000 0.0000 −0.0200 | 3.88 | 19.185 | 72 |
| 37 | O 33 | −0.0162 −0.0118 0.0000 | 3.15 | 15.681 | 74 |
| 38 | O 33 | 0.0162 −0.0118 0.0000 | 2.45 | 10.514 | 71 |
| 39 | O 33 | 0.0000 0.0000 −0.0200 | 1.71 | 8.058 | 71 |
| 40 | Mn 41 | −0.0162 −0.0118 0.0000 | 2.69 | 10.924 | 70 |
| 41 | Mn 41 | 0.0162 −0.0118 0.0000 | 1.97 | 7.765 | 71 |
| 42 | Mn 41 | 0.0000 0.0000 −0.0200 | 1.89 | 6.869 | 71 |
| 43 | Sb 49 | −0.0162 −0.0118 0.0000 | 6.73 | 31.328 | 71 |
| 44 | Sb 49 | 0.0162 −0.0118 0.0000 | 7.07 | 33.404 | 70 |
| 45 | Sb 49 | 0.0000 0.0000 −0.0200 | 8.46 | 39.121 | 71 |
| 46 | Gd 57 | −0.0162 −0.0118 0.0000 | 2.77 | 10.618 | 74 |
| 47 | Gd 57 | 0.0162 −0.0118 0.0000 | 3.58 | 13.637 | 71 |
| 48 | Gd 57 | 0.0000 0.0000 −0.0200 | 3.06 | 12.633 | 70 |

## The run that the report quotes

```
DAV:  65    -0.104128072958E+04   -0.58297E-05   -0.47485E-05 10672   0.242E-02    0.119E-01
DAV:  66    -0.104128073366E+04   -0.40783E-05   -0.39716E-05 10280   0.241E-02    0.120E-01
DAV:  67    -0.104128073479E+04   -0.11340E-05   -0.33659E-05 10152   0.237E-02    0.123E-01
DAV:  68    -0.104128073729E+04   -0.25003E-05   -0.27630E-05  9448   0.237E-02    0.122E-01
DAV:  69    -0.104128073521E+04    0.20866E-05   -0.23805E-05 10104   0.269E-02    0.112E-01
DAV:  70    -0.104128073657E+04   -0.13582E-05   -0.19660E-05  9520   0.290E-02    0.109E-01
DAV:  71    -0.104128073645E+04    0.11560E-06   -0.17518E-05  9360   0.191E-02
   1 F= -.10412807E+04 E0= -.10412807E+04  d E =-.246259E-44  mag=    96.0000
```

```
  FREE ENERGIE OF THE ION-ELECTRON SYSTEM (eV)
  ---------------------------------------------------
  free  energy   TOTEN  =     -1041.28073645 eV

  energy  without entropy=    -1041.28073645  energy(sigma->0) =    -1041.28073645
 POSITION                                       TOTAL-FORCE (eV/Angst)
 -----------------------------------------------------------------------------------
     -3.54932      5.67848      0.67491         0.001609      0.027083      0.009612
      3.70322      5.67848      0.67491        -0.001429      0.030652      0.000030
     -0.07695      8.31272      5.75368        -0.006436      0.035778      0.037817
     -0.07695      3.04423      5.75368        -0.002427      0.029560      0.020452
      0.07695      2.22426      0.67491         0.002780     -0.023995      0.001890
      0.07695      7.49274      0.67491        -0.015224      0.032017     -0.061182
      3.54932      4.85850      5.75368         0.002405     -0.033600      0.024251
     -3.70322      4.85850      5.75368        -0.007365     -0.034030      0.022767
     -2.32064      8.29325      0.01509         0.006846     -0.021509     -0.039802
     -2.32064      3.02477      0.01509         0.006328     -0.024708     -0.007062
     -1.30563      5.65901      5.09387        -0.008654     -0.023760      0.010048
      5.94690      5.65901      5.09387        -0.010016     -0.025544      0.018845
      1.30563      4.87797      0.01509         0.009302      0.020144     -0.003495
     -5.94690      4.87797      0.01509         0.005864      0.019770     -0.041736
      2.32064      2.24372      5.09387        -0.008344      0.023187      0.011003
      2.32064      7.51221      5.09387        -0.009369      0.025679      0.012304
     -2.82532      7.43376      6.83664         0.012551      0.023680      0.057275
     -2.82532      2.16527      6.83664         0.004864      0.013148      0.055468
      2.82532      3.10322      1.75786        -0.003394     -0.012045      0.043679
      2.82532      8.37171      1.75786         0.000816     -0.011272      0.043552
     -6.45159      5.73746      6.83664         0.001790     -0.025000      0.064734
      0.80095      5.73746      6.83664         0.004174     -0.009204      0.056005
      6.45159      4.79951      1.75786         0.017237     -0.043770     -0.141036
     -0.80095      4.79951      1.75786        -0.004845      0.009153      0.046597
      0.09236      2.02743      3.27519        -0.009298      0.029639     -0.021067
      0.09236      7.29592      3.27519        -0.009259      0.013782     -0.015236
      3.53391      4.66167      8.35396         0.025072      0.025602     -0.035162
     -3.71863      4.66167      8.35396         0.010674      0.019328     -0.035087
     -3.53391      5.87530      3.27519        -0.013821     -0.024536     -0.024326
      3.71863      5.87530      3.27519        -0.017970     -0.021345     -0.020006
     -0.09236      8.50955      8.35396         0.050303     -0.088574     -0.241083
     -0.09236      3.24106      8.35396         0.012194     -0.026665     -0.032539
      2.43585      2.41931      9.05840        -0.012341     -0.034918     -0.033133
      2.43585      7.68780      9.05840        -0.020338     -0.033340     -0.040943
      1.19042      5.05355      3.97962         0.009721     -0.037243     -0.021334
     -6.06212      5.05355      3.97962         0.014605     -0.030340     -0.012589
     -1.19042      5.48342      9.05840        -0.009614      0.037678     -0.035849
      6.06212      5.48342      9.05840        -0.045584      0.105853     -0.125490
     -2.43585      8.11767      3.97962         0.003822      0.029593     -0.016099
     -2.43585      2.84918      3.97962         0.007969      0.035984     -0.019173
      0.59406      1.33076      8.79312         0.020274      0.029037     -0.004488
      0.59406      6.59924      8.79312         0.011280     -0.051418      0.014068
     -0.59406      9.20622      3.71435         0.002522      0.018146     -0.060213
     -0.59406      3.93773      3.71435         0.005078      0.002798     -0.011434
     -3.03221      6.57198      8.79312        -0.010542      0.000720     -0.001786
      4.22032      6.57198      8.79312        -0.022673      0.015039     -0.005050
      3.03221      3.96500      3.71435         0.008226     -0.003648     -0.012997
     -4.22032      3.96500      3.71435         0.002621     -0.004295     -0.013371
     -0.49976      9.23721     10.12986        -0.012059     -0.031232      0.784094
     -0.49976      3.96872     10.14986         0.005347     -0.015598      0.016610
      0.49976      1.29977      5.07109        -0.002439      0.016476     -0.024080
      0.49976      6.56826      5.07109        -0.002180      0.012565     -0.022948
      3.12651      3.93401     10.14986         0.002032      0.016090      0.022782
     -4.12603      3.93401     10.14986         0.000512      0.021135      0.022887
     -3.12651      6.60296      5.07109        -0.001357     -0.014309     -0.016595
      4.12603      6.60296      5.07109        -0.000163     -0.015000     -0.016480
     -5.57900      6.36216      1.89390        -0.034160     -0.012833     -0.004954
      1.67354      6.36216      1.89390        -0.022033      0.027070     -0.013406
      5.57900      4.17482      6.97268        -0.044391      0.000526     -0.094838
     -1.67354      4.17482      6.97268         0.006373     -0.010315     -0.008107
     -1.95273      6.80906      1.89390         0.024394      0.028372     -0.017941
     -1.95273      1.54057      1.89390         0.022130     -0.058132     -0.002160
      1.95273      3.72791      6.97268         0.003647      0.008481     -0.009058
      1.95273      8.99640      6.97268         0.042364      0.018410     -0.033434
 -----------------------------------------------------------------------------------
    total drift:                               -0.000914      0.002091      0.041243
```

## Frequencies at the wave vectors that the supercell holds, in THz

(0.500, 0.500, 0.000): 2.23 2.23 2.26 2.26 2.57 2.57 2.99 2.99 3.27 3.27 3.48 3.48 3.74 3.74 4.19 4.19 4.44 4.44 4.63 4.63 5.03 5.03 5.27 5.27 5.68 5.68 5.75 5.75 6.20 6.20 6.20 6.20 6.77 6.77 7.02 7.02 7.21 7.21 7.30 7.30 7.85 7.85 8.06 8.06 8.71 8.71 8.99 8.99 9.88 9.88 9.98 9.98 10.32 10.32 10.33 10.33 11.48 11.48 11.62 11.62 12.14 12.14 12.17 12.17 12.84 12.84 13.09 13.09 13.98 13.98 14.64 14.64 15.65 15.65 16.35 16.35 16.81 16.81 17.11 17.11 17.80 17.80 18.01 18.01 18.23 18.23 18.57 18.57 19.19 19.19 19.48 19.48 21.22 21.22 21.28 21.28

Further known sources of error: the phonons' missing dipole–dipole term.
